# Tests for magnetic moments: Ba3Sr2PbSe6O18

The nominal charges in Ba3Sr2PbSe6O18 are Ba +2, Sr +2, Pb +2, Se +4 and O -2.

Our DFT code, spin-polarised r²SCAN, polymorph F2 (state F2-1), seeded moments: parallel (some lines and columns)
Crystal: 60 atoms, lattice volume = 980.480 Å³
Starting moments: Σ|m| = 60 μB on 60 of 60 sites
SCF iter   1: F=-160001.271804 eV  dr2=1.48e2  M=0.000 μB ∫|m|=8.923 μB
SCF iter   2: F=-160046.217704 eV  dr2=6.26e1  M=0.000 μB ∫|m|=6.699 μB
SCF iter  10: F=-160075.225978 eV  dr2=7.19e-5  M=0.000 μB ∫|m|=0.305 μB
SCF iter  18: F=-160075.227630 eV  dr2=9.28e-11  M=0.000 μB ∫|m|=0.000 μB
SCF converged after 18 iterations
Magnetization: 0.0000 μB (268.0000 up, 268.0000 down)
Absolute magnetization: 0.0001 μB (∫|ρ↑−ρ↓|, with the PAW one-centre terms)
E sigma→0 (E₀):  -160075.227630 eV

Our DFT code, spin-polarised r²SCAN, polymorph F2 (state F2-1), seeded moments: opposed 1 (some lines and columns)
Crystal: 60 atoms, lattice volume = 980.480 Å³
Starting moments: Σ|m| = 60 μB on 60 of 60 sites
SCF iter   1: F=-160001.088185 eV  dr2=1.47e2  M=0.000 μB ∫|m|=10.436 μB
SCF iter   2: F=-160045.714200 eV  dr2=6.22e1  M=0.000 μB ∫|m|=8.355 μB
SCF iter  10: F=-160075.224626 eV  dr2=6.21e-5  M=0.000 μB ∫|m|=0.391 μB
SCF iter  19: F=-160075.227630 eV  dr2=6.02e-11  M=0.000 μB ∫|m|=0.000 μB
SCF converged after 19 iterations
Magnetization: 0.0000 μB (268.0000 up, 268.0000 down)
Absolute magnetization: 0.0001 μB (∫|ρ↑−ρ↓|, with the PAW one-centre terms)
E sigma→0 (E₀):  -160075.227630 eV

Our DFT code, spin-polarised r²SCAN, polymorph F2 (state F2-1), seeded moments: opposed 2 (some lines and columns)
Crystal: 60 atoms, lattice volume = 980.480 Å³
Starting moments: Σ|m| = 60 μB on 60 of 60 sites
SCF iter   1: F=-160001.242362 eV  dr2=1.47e2  M=0.000 μB ∫|m|=9.933 μB
SCF iter   2: F=-160045.774998 eV  dr2=6.23e1  M=0.000 μB ∫|m|=7.927 μB
SCF iter  10: F=-160075.224399 eV  dr2=7.12e-5  M=0.000 μB ∫|m|=0.405 μB
SCF iter  19: F=-160075.227630 eV  dr2=6.14e-11  M=0.000 μB ∫|m|=0.000 μB
SCF converged after 19 iterations
Magnetization: 0.0000 μB (268.0000 up, 268.0000 down)
Absolute magnetization: 0.0001 μB (∫|ρ↑−ρ↓|, with the PAW one-centre terms)
E sigma→0 (E₀):  -160075.227630 eV

Our DFT code, spin-polarised r²SCAN, polymorph F3 (state F3-1), seeded moments: parallel (some lines and columns)
Crystal: 60 atoms, lattice volume = 981.742 Å³
Starting moments: Σ|m| = 60 μB on 60 of 60 sites
SCF iter   1: F=-160001.384724 eV  dr2=1.48e2  M=0.000 μB ∫|m|=8.954 μB
SCF iter   2: F=-160045.944783 eV  dr2=6.31e1  M=0.000 μB ∫|m|=6.708 μB
SCF iter  10: F=-160075.087262 eV  dr2=9.46e-5  M=0.000 μB ∫|m|=0.337 μB
SCF iter  18: F=-160075.089278 eV  dr2=8.14e-11  M=0.000 μB ∫|m|=0.000 μB
SCF converged after 18 iterations
Magnetization: 0.0000 μB (268.0000 up, 268.0000 down)
Absolute magnetization: 0.0001 μB (∫|ρ↑−ρ↓|, with the PAW one-centre terms)
E sigma→0 (E₀):  -160075.089278 eV

Our DFT code, spin-polarised r²SCAN, polymorph F3 (state F3-1), seeded moments: opposed 1 (some lines and columns)
Crystal: 60 atoms, lattice volume = 981.742 Å³
Starting moments: Σ|m| = 60 μB on 60 of 60 sites
SCF iter   1: F=-160001.008850 eV  dr2=1.47e2  M=0.000 μB ∫|m|=10.471 μB
SCF iter   2: F=-160045.510726 eV  dr2=6.27e1  M=0.000 μB ∫|m|=8.346 μB
SCF iter  10: F=-160075.085737 eV  dr2=7.75e-5  M=0.000 μB ∫|m|=0.425 μB
SCF iter  19: F=-160075.089278 eV  dr2=6.77e-11  M=0.000 μB ∫|m|=0.000 μB
SCF converged after 19 iterations
Magnetization: 0.0000 μB (268.0000 up, 268.0000 down)
Absolute magnetization: 0.0001 μB (∫|ρ↑−ρ↓|, with the PAW one-centre terms)
E sigma→0 (E₀):  -160075.089278 eV

Our DFT code, spin-polarised r²SCAN, polymorph F3 (state F3-1), seeded moments: opposed 2 (some lines and columns)
Crystal: 60 atoms, lattice volume = 981.742 Å³
Starting moments: Σ|m| = 60 μB on 60 of 60 sites
SCF iter   1: F=-160001.011411 eV  dr2=1.47e2  M=0.000 μB ∫|m|=9.930 μB
SCF iter   2: F=-160045.505332 eV  dr2=6.29e1  M=0.000 μB ∫|m|=7.856 μB
SCF iter  10: F=-160075.085833 eV  dr2=8.23e-5  M=0.000 μB ∫|m|=0.414 μB
SCF iter  19: F=-160075.089278 eV  dr2=7.10e-11  M=0.000 μB ∫|m|=0.000 μB
SCF converged after 19 iterations
Magnetization: 0.0000 μB (268.0000 up, 268.0000 down)
Absolute magnetization: 0.0001 μB (∫|ρ↑−ρ↓|, with the PAW one-centre terms)
E sigma→0 (E₀):  -160075.089278 eV
